# A search for the first reaction for F2-1: SrMnAg2I8

Its self-consistent runs, the preliminary ones and those for corrections included. Energies and band edges depend on the cutoff and k-points, and different programs and functionals share no zero
| Program | Functional | Cutoff (eV) | Cell | Å³/atom | k-points | Energy (eV) | Pressure (GPa) | Largest force (eV/Å) |
| --- | --- | --- | --- | --- | --- | --- | --- | --- |
| VASP | r2scan+rvv10 (spin) | 500 | Ag4I4 | 34.133 | 8 | −174.39023 |  | 0.0677 |
| VASP | r2scan+rvv10 | 600 | Ag4I4 | 32.154 | 4 | −174.52111 | 0.019 | 0.0137 |
| VASP | r2scan+rvv10 | 600 | Ag4I4 | 32.154 | 16 | −174.55672 | −0.106 | 0.0187 |
| VASP | r2scan+rvv10 (spin) | 500 | Mn1I2 | 36.923 | 12 | −67.12734 |  | 0.0437 |
| VASP | r2scan+rvv10 (spin) | 600 | Mn1I2 | 33.829 | 7 | −67.17642 | −0.027 | 0.0048 |
| VASP | r2scan+rvv10 (spin) | 600 | Mn1I2 | 33.783 | 7 | −67.17637 | −0.005 | 0.0010 |
| VASP | r2scan+rvv10 (spin) | 500 | Mn2I4 | 33.783 | 13 | −134.33515 |  | 0.0160 |
| VASP | r2scan+rvv10 (spin) | 500 | Mn1I2 | 33.783 | 14 | −67.16608 |  | 0.0039 |
| VASP | r2scan+rvv10 (spin) | 500 | Mn1I2 | 33.783 | 12 | −67.16227 |  | 0.0032 |
| VASP | r2scan+rvv10 (spin) | 500 | Mn2I4 | 33.783 | 7 | −134.33690 |  | 0.0056 |
| VASP | r2scan+rvv10 (spin) | 500 | Mn2I4 | 33.783 | 16 | −134.33542 |  | 0.0162 |
| VASP | r2scan+rvv10 (spin) | 600 | Mn1I2 | 33.783 | 31 | −67.17980 | −0.011 | 0.0030 |
| VASP | r2scan+rvv10 (spin) | 500 | Sr4I8 | 43.413 | 6 | −296.23889 |  | 0.0494 |
| VASP | r2scan+rvv10 | 600 | Sr4I8 | 42.576 | 5 | −296.23438 | −0.005 | 0.0043 |
| VASP | r2scan+rvv10 | 600 | Sr4I8 | 42.576 | 15 | −296.26948 | −0.051 | 0.0083 |
| VASP | r2scan+rvv10 (spin) | 500 | I8Sr2 | 44.530 | 7 | −245.36999 |  | 0.0722 |
| VASP | r2scan+rvv10 | 600 | I8Sr2 | 42.942 | 7 | −245.41367 | −0.003 | 0.0056 |
| VASP | r2scan+rvv10 | 600 | I8Sr2 | 42.942 | 31 | −245.41454 | −0.010 | 0.0055 |
| VASP | r2scan+rvv10 (spin) | 500 | Ag2I4Mn1 | 38.542 | 5 | −154.11462 |  | 0.0352 |
| VASP | r2scan+rvv10 (spin) | 600 | Ag2I4Mn1 | 36.320 | 5 | −154.21439 | 0.007 | 0.0120 |
| VASP | r2scan+rvv10 (spin) | 500 | Ag4I8Mn2 | 36.320 | 5 | −308.32549 |  | 0.0127 |
| VASP | r2scan+rvv10 (spin) | 500 | Ag2I4Mn1 | 36.320 | 5 | −154.16179 |  | 0.0114 |
| VASP | r2scan+rvv10 (spin) | 500 | Ag4I8Mn2 | 36.320 | 4 | −308.32857 |  | 0.0120 |
| VASP | r2scan+rvv10 (spin) | 600 | Ag2I4Mn1 | 36.320 | 12 | −154.25640 | −0.088 | 0.0149 |
| VASP | r2scan+rvv10 (spin) | 500 | Mn16O24 | 10.415 | 4 | −453.12808 |  | 4.1524 |
| VASP | r2scan+rvv10 (spin) | 600 | Mn16O24 | 10.373 | 4 | −480.54114 | −0.032 | 0.0268 |
| VASP | r2scan+rvv10 (spin) | 500 | Mn16O24 | 10.373 | 7 | −478.94463 |  | 0.3858 |
| VASP | r2scan+rvv10 (spin) | 500 | Mn16O24 | 10.373 | 7 | −480.37011 |  | 0.0348 |
| VASP | r2scan+rvv10 (spin) | 500 | Mn16O24 | 10.373 | 14 | −479.34911 |  | 0.3767 |
| VASP | r2scan+rvv10 (spin) | 600 | Mn16O24 | 10.336 | 10 | −479.95909 | 0.025 | 0.0300 |
| VASP | r2scan+rvv10 (spin) | 600 | Mn16O24 | 10.373 | 11 | −480.52869 | −0.057 | 0.0256 |
| VASP | r2scan+rvv10 (spin) | 600 | Mn16O24 | 10.336 | 21 | −479.95957 | 0.069 | 0.0305 |
| VASP | r2scan+rvv10 (spin) | 500 | Ag2I4 | 38.207 | 13 | −135.80937 |  | 0.0800 |
| VASP | r2scan+rvv10 | 600 | Ag2I4 | 34.764 | 10 | −135.93161 | −0.004 | 0.0144 |
| VASP | r2scan+rvv10 | 600 | Ag2I4 | 34.999 | 10 | −135.89574 | −0.051 | 0.0079 |
| VASP | r2scan+rvv10 | 600 | Ag2I4 | 34.999 | 55 | −135.90634 | −0.094 | 0.0370 |
| VASP | r2scan+rvv10 (spin) | 500 | Mn2O4 | 9.216 | 24 | −67.52365 |  | 0.0808 |
| VASP | r2scan+rvv10 (spin) | 600 | Mn2O4 | 9.145 | 24 | −67.55967 | 0.190 | 0.0027 |
| VASP | r2scan+rvv10 (spin) | 600 | Mn2O4 | 9.145 | 84 | −67.56318 | 0.190 | 0.0009 |
| VASP | r2scan+rvv10 | 500 | Mn2O4 | 9.145 | 36 | −64.30268 |  | 0.3744 |
| VASP | r2scan+rvv10 (spin) | 500 | Mn2O4 | 9.145 | 36 | −67.52875 |  | 0.0042 |
| VASP | r2scan+rvv10 (spin) | 500 | Mn2O4 | 9.145 | 36 | −67.63208 |  | 0.0850 |
| VASP | r2scan+rvv10 (spin) | 500 | Mn4O8 | 9.145 | 20 | −135.22481 |  | 0.2876 |
| VASP | r2scan+rvv10 (spin) | 500 | Mn2O4 | 9.145 | 40 | −67.52808 |  | 0.0040 |
| VASP | r2scan+rvv10 (spin) | 500 | Mn4O8 | 9.145 | 30 | −135.19733 |  | 0.1274 |
| VASP | r2scan+rvv10 (spin) | 500 | Mn2O4 | 9.145 | 39 | −67.52843 |  | 0.0042 |
| VASP | r2scan+rvv10 (spin) | 500 | Mn4O8 | 9.145 | 26 | −135.25944 |  | 0.0904 |
| VASP | r2scan+rvv10 (spin) | 500 | Mn4O8 | 9.145 | 36 | −135.24292 |  | 0.0985 |
| VASP | r2scan+rvv10 (spin) | 500 | Mn2O4 | 9.145 | 46 | −67.52791 |  | 0.0040 |
| VASP | r2scan+rvv10 (spin) | 600 | Mn4O8 | 9.107 | 8 | −135.30202 | 0.198 | 0.0148 |
| VASP | r2scan+rvv10 (spin) | 600 | Mn2O4 | 9.145 | 84 | −67.66625 | −1.633 | 0.0807 |
